# Inelastic neutron scattering: NaB4SbF16, polymorph S18

The nominal charges in NaB4SbF16 are Na +1, B +3, Sb +3 and F -1.

Inelastic neutron scattering of polymorph S18: peaks of a powder's coherent one-phonon spectrum at 20 K, from the learned potential's phonons, averaged over Q from 2 to 10 1/Å
A peak is a bin, 1.31 meV wide, that stands over three combined standard errors above the dip between it and any higher one. The search starts after the first bin that lies wholly above 0.1 THz, and at most the ten highest are listed.
| Energy (meV) | THz | S (fm² per meV and atom) | Standard error of S over ten batches of directions |
| --- | --- | --- | --- |
| 4.6 | 1.11 | 0.3507 | ±0.0063 |
| 21.6 | 5.22 | 0.0453 | ±0.0011 |
| 26.8 | 6.49 | 0.0442 | ±0.0009 |
| 33.4 | 8.07 | 0.0365 | ±0.0008 |
| 36.0 | 8.70 | 0.0311 | ±0.0007 |
| 42.5 | 10.28 | 0.0518 | ±0.0008 |
| 45.1 | 10.91 | 0.0370 | ±0.0003 |
| 49.1 | 11.86 | 0.0463 | ±0.0007 |
| 63.5 | 15.34 | 0.0474 | ±0.0006 |
| 81.8 | 19.77 | 0.0183 | ±0.0003 |

Limits and warnings
The bars cover the sampling alone. Incoherent scattering, absorption, scattering by several phonons and the modes' widths are left out, as is which Q and E an instrument can reach.
With the force constants interpolated between the supercell's own wave vectors, S18 has imaginary modes down to 0.29i THz, which are left out of any sum that meets them. At q = (1/18, −1/6, 1/18) in the conventional cell's reciprocal axes, interpolation gives 0.29i THz, and a supercell that holds that wave vector gives 0.50 THz. So that mode is an artefact of the interpolation.
In S18 56% of the rms force at 300 K isn't harmonic, so its values at that temperature and above are rough.
For Na in S18 43% of the rms force isn't harmonic at 100 K, so that element's motion is rough from there.
No separate long-range electric term is added to the phonons, so the splitting of longitudinal from transverse optical modes is missing at Γ and rough near it.
Neutrons are strongly absorbed by natural B, and that absorption is left out.

Wall time and hardware
The phonons, the pair distributions and the neutron spectra together, in the learned potential, for S18 (22 atoms in the cell): 38 s on one H100 and 20 CPU cores, both shared with up to five other calculations.
